# Thermal expansion and heat capacity: Sr2HSN, polymorph S14

The nominal charges in Sr2HSN are Sr +2, H +1, S -2 and N -3.

Thermal expansion and heat capacity of polymorph S14, from harmonic phonons in the learned potential
| At 300 K | Value | Error bar | The bar covers |
| --- | --- | --- | --- |
| Volume expansion, first order (10⁻⁶/K) | 38.7 | ±1.7 | supercell, mesh and strain; the two theories |
| Volume expansion, quasi-harmonic over volume (10⁻⁶/K) | 40.4 | ±1.7 | the two theories; the fit's range |
| Grüneisen parameter, αBV/Cv | 1.21 | ±0.05 | supercell, mesh and strain; the two theories |
| Cp (J/(K mol of atoms)) | 20.55 | ±0.03 | supercell, mesh and strain; the expansion's bar |
| Vibrational entropy (J/(K mol of atoms)) | 25.98 | ±0.04 | supercell, mesh and strain |
| Static bulk modulus (GPa) | 54.7 | ±0.1 | supercell, mesh and strain |
| Bulk modulus, quasi-harmonic over volume (GPa) | 51.5 | ±0.1 | the fit's range |
| Cp (J/(g K)) | 0.462 | ±0.001 | supercell, mesh and strain; the expansion's bar |
| Debye temperature of the hot limit, from the mean square frequency (K) | 1660 | not calculated | nothing |

Linear expansion of S14 at 300 K, to first order (10⁻⁶/K)
| Run | Along a | Along b | Along c | Least principal value | Middle | Greatest |
| --- | --- | --- | --- | --- | --- | --- |
| Main | 9.3 | 13.8 | 15.5 | 7.2 | 13.8 | 17.7 |
| Repeated with other settings | 9.2 | 14.3 | 15.1 | 8.9 | 14.3 | 15.4 |

Against temperature
| T (K) | Volume expansion, first order (10⁻⁶/K) | Volume expansion, quasi-harmonic over volume (10⁻⁶/K) | Cp, first order (J/(g K)) | Bulk modulus, quasi-harmonic over volume (GPa) |
| --- | --- | --- | --- | --- |
| 100 | 21.5 | 21.8 | 0.261 | 53.6 |
| 200 | 34.0 | 34.9 | 0.403 | 52.6 |
| 300 | 38.7 | 40.4 | 0.462 | 51.5 |
| 400 | 40.9 | 43.5 | 0.492 | 50.4 |
| 600 | 42.8 | 47.3 | 0.521 | 48.3 |
| 900 | 43.7 | 51.5 | 0.546 | 45.1 |

Sources of the error bar on the first-order volume expansion of S14, added in quadrature
| Source | Arithmetic | Change (10⁻⁶/K) |
| --- | --- | --- |
| supercell, mesh and strain | 38.59 − 38.74 | −0.15 |
| the two theories | 40.42 − 38.74 | 1.68 |

Limits and warnings
No bar covers anharmonicity beyond the quasi-harmonic level or the functional's error.
With the force constants interpolated between the supercell's own wave vectors, S14 has imaginary modes down to 0.62i THz, which are left out of any sum that meets them. At q = (1/5, 0, 0) in the conventional cell's reciprocal axes, interpolation gives 0.62i THz, and a supercell that holds that wave vector gives 0.75 THz. So that mode is an artefact of the interpolation. False softness tends to overstate the atoms' thermal motion, and makes other values that hang on the lowest modes less sure.
In S14 55% of the rms force at 100 K isn't harmonic, so its values at that temperature and above are rough.
No separate long-range electric term is added to the phonons, so the splitting of longitudinal from transverse optical modes is missing at Γ and rough near it.
Values above room temperature assume that the phase survives.

Wall time and hardware
The relaxation and the phonons at rest, under strain and at each volume, with their tests, in the learned potential, for S14 (60 atoms in the cell): 35 s on one H100 and 20 CPU cores, both shared with up to five other calculations.
